# Carrier masses: TiXeO3, polymorph S1

The nominal charges in TiXeO3 are Ti +4, Xe +2 and O -2.

Band edges (VASP, r²SCAN without spin–orbit coupling; interpolated by BoltzTraP2)
| State | Share that it stands for at 300 K | k-points | Valence top (eV) | Conduction bottom (eV) | Gap (eV) | Fit's miss at held-out points (meV) |
| --- | --- | --- | --- | --- | --- | --- |
| S1 | 1.00 | 106 | −1.171 | 1.162 | 2.334 | 3.1 |

Spins
No Hubbard term is added. The moments were started opposed, as in the lowest of the calculated orders, and the cell ended with 0.0 μB. That state is kept at every temperature.

Effective masses at 300 K and a net doping of 10¹⁷ per cm³, in mₑ (BoltzTraP2; the conductivity mass is the harmonic mean of three perpendicular axes; k and [u v w], a lattice direction within 8°, refer to the cell that was run, which may be oblique and unlike the conventional one, and directions in round brackets are Cartesian in its frame; ± is the largest change with a tenth of the k-points left out)
| State | Carriers | Edge at k | Valleys there, with spin | Band's width (eV) | Conductivity mass | Lightest | Heaviest | Density-of-states mass |
| --- | --- | --- | --- | --- | --- | --- | --- | --- |
| S1 | holes | (0, 0, 0.5) | 1 | 0.02 | over 30 | over 30 along [0 1 0] | over 30 along [0 0 1] | flat |
| S1 | electrons | (0, 0, 0.5) | 2 | 0.38 | 2.92 ± 0.04 | 1.4 along [1 0 0] | over 30 along [0 0 1] | 5.4 |

The undoped crystal, with the gap for atoms at rest as these bands have it
| State | T (K) | Gap (eV) | N_c (per cm³) | N_v (per cm³) | Carriers of each kind (per cm³) |
| --- | --- | --- | --- | --- | --- |
| S1 | 300 | 2.33 | 3.1×10²⁰ | 8.8×10²⁰ | 13 |
| S1 | 600 | 2.33 | 6.7×10²⁰ | 2.0×10²¹ | 1.8×10¹¹ |
| S1 | 900 | 2.33 | 1.1×10²¹ | 2.9×10²¹ | 5.2×10¹⁴ |

No mobility from the Boltzmann equation
For holes and electrons: Moments that heat has disordered would scatter the carriers and change their bands, which this calculation leaves out.

Wall time and hardware
VASP, r²SCAN, the density and the bands at 106 k-points, with their fit; 60 atoms; 15660 s on 60 CPUs (AMD EPYC)
BoltzTraP2, four fits of the bands with their transport sums; 60 atoms; 24 s on 4 CPUs (AMD EPYC)
BoltzTraP2, one fit with the sums for the Hall factor; 60 atoms; 39 s on 16 CPUs (AMD EPYC)
